# Powder patterns and thermal motion: FrMnCl3, polymorph S15

DFT here is VASP in r²SCAN+rVV10.

The nominal charges in FrMnCl3 are Fr +1, Mn +2 and Cl -1.

Conventional cell of polymorph S15 at 300 K, from DFT's static cell and PET-MAD's expansion by zero-point and thermal motion together
| Space group | a (Å) | b | c | α (°) | β | γ |
| --- | --- | --- | --- | --- | --- | --- |
| P1 | 9.219 | 9.157 | 9.407 | 64.3 | 69.8 | 65.5 |

Its highest X-ray peaks from 2θ = 3.1° to 70°, simulated for a wavelength of 1.5406 Å and lines 0.12° wide, each given by the reflection that adds the most at its top
| h k l | d (Å) | 2θ (°) | Peak's height (highest = 100) |
| --- | --- | --- | --- |
| 2 1 1 | 4.551 | 19.49 | 77 |
| 1 1 −1 | 4.374 | 20.29 | 53 |
| 0 1 2 | 4.326 | 20.51 | 65 |
| 1 −1 1 | 4.086 | 21.73 | 100 |
| 2 1 2 | 3.793 | 23.44 | 72 |
| −1 2 1 | 3.179 | 28.05 | 71 |

Mean square displacements in S15 at 300 K, in PET-MAD (Å²)
| Cl | Mn | Fr |
| --- | --- | --- |
| 0.0207 | 0.0122 | 0.0223 |

Limits and warnings
Texture, absorption, anomalous scattering and diffuse scattering are left out.
The peaks' angles have no error bar, since PET-MAD's relaxed structure is too far from DFT's for their lines to be compared.
For these phonons DFT's structure of S15 was relaxed afresh in PET-MAD, which changed it by −9.1% in volume and up to 1.12 Å in an atom's place. Only the thermal motion and expansion come from the result, which can differ from the search's structure too.
In S15 42% of the rms force at 600 K isn't harmonic, so its values at that temperature and above are rough.
For Fr in S15 47% of the rms force isn't harmonic at 100 K, so that element's motion is rough from there.
No separate long-range electric term is added to the phonons, so the splitting of longitudinal from transverse optical modes is missing at Γ and rough near it.
Fluorescence from Mn would raise the background at this wavelength (copper Kα₁).
No neutron scattering length is tabulated for Fr in pymatgen, so there is no neutron pattern.

Potential
The potential here is PET-MAD (pet-mad-s v1.6.0), an open one that learned r²SCAN and covers these elements. It has no spin–orbit coupling, and no bar covers that. Fr is given a mass of 223.02, and the heat and damage of radioactive decay are left out.
